# The removal of an element for S32: TlAgAs3AuO9

Its self-consistent runs, the preliminary ones and those for corrections included. Energies and band edges depend on the cutoff and k-points, and different programs and functionals share no zero
| Program | Functional | Cutoff (eV) | Cell | Å³/atom | k-points | Energy (eV) | Pressure (GPa) | Largest force (eV/Å) |
| --- | --- | --- | --- | --- | --- | --- | --- | --- |
| VASP | r2scan+rvv10 (spin) | 500 | Tl2Ag2As6O18 | 12.622 | 8 | −364.05419 |  | 0.2239 |
| VASP | r2scan+rvv10 | 600 | Tl2Ag2As6O18 | 12.435 | 20 | −364.12483 | 0.040 | 0.0075 |
| VASP | r2scan+rvv10 (spin) | 500 | Tl2Ag2As6O18 | 13.867 | 8 | −361.30883 |  | 3.0946 |
| VASP | r2scan+rvv10 (spin) | 600 | Tl2Ag2As6O18 | 12.553 | 9 | −364.01718 | −0.668 | 0.4889 |
| VASP | r2scan+rvv10 (spin) | 600 | Tl2Ag2As6O18 | 12.436 | 9 | −364.14884 | 0.068 | 0.0200 |
| VASP | r2scan+rvv10 (spin) | 600 | Tl2Ag2As6O18 | 12.437 | 9 | −364.14888 | 0.051 | 0.0185 |
| VASP | r2scan+rvv10 (spin) | 500 | Tl2Ag2As6O18 | 12.435 | 14 | −364.08469 |  | 0.0131 |
| VASP | r2scan+rvv10 | 500 | Tl2Ag2As6O18 | 12.435 | 14 | −364.08469 |  | 0.0128 |
| VASP | r2scan+rvv10 (spin) | 500 | Tl2Ag2As6O18 | 12.435 | 14 | −364.08469 |  | 0.0127 |
| VASP | r2scan+rvv10 | 600 | Tl2Ag2As6O18 | 12.435 | 44 | −364.12376 | 0.021 | 0.0119 |
| VASP | r2scan+rvv10 (spin) | 500 | Ag2As2O6 | 11.935 | 10 | −111.01856 |  | 0.0536 |
| VASP | r2scan+rvv10 | 600 | Ag2As2O6 | 11.796 | 10 | −111.06382 | −0.018 | 0.0088 |
| VASP | r2scan+rvv10 | 600 | Ag2As2O6 | 11.796 | 36 | −111.06503 | −0.004 | 0.0078 |
| VASP | r2scan+rvv10 | 600 | Ag2As2O6 | 11.796 | 35 | −111.06518 | −0.006 | 0.0077 |
| VASP | r2scan+rvv10 (spin) | 500 | As4O12Tl2 | 12.774 | 8 | −254.77823 |  | 0.0835 |
| VASP | r2scan+rvv10 | 600 | As4O12Tl2 | 12.585 | 8 | −254.80354 | −0.042 | 0.0147 |
| VASP | r2scan+rvv10 | 600 | As4O12Tl2 | 12.585 | 17 | −254.80524 | −0.008 | 0.0312 |
| VASP | r2scan+rvv10 | 600 | Tl2Ag2As6O18 | 12.435 | 44 | −364.12375 | 0.032 | 0.0121 |
